# Optical properties: Sc5Sb2H21, polymorph S19

The nominal charges in Sc5Sb2H21 are Sc +3, Sb +3 and H -1.

Optical properties of Sc5Sb2H21 in polymorph S19
Structure: S19 (P1), 56 atoms
Method: independent electrons in r²SCAN+rVV10, with an assumed damping of 0.1 eV
Left out: excitons, local fields (not in the ±; a field response has them), transitions that need a phonon, spin–orbit coupling in the spectrum, bands over 20 eV up, off-diagonal parts between bands


VASP, squared plasma energy along x, y, z (eV²; no gap; filling smeared by 0.2 eV; no spin)
5×5×2: 0.800, 22.249, 0.000
6×5×2: 0.696, 23.136, 0.000
6×6×2: 0.779, 1.317, 0.000
mean: 0.758, 15.567, 0.000
used in its place: principal plasma energies from a separate interpolation of the bands in BoltzTraP2 (their errors aren't in the ± below), along their own axes: 0.014 eV along (0.00, 0.00, 1.00), 0.936 eV along (1.00, 0.00, 0.00) and 3.349 eV along (0.00, 1.00, 0.00)
no free electrons' plasma edge (ε₁ is already positive at 0.1 eV) along: z

First and highest prominent peaks of the mean ε₂ between bands from 0.3 to 10 eV
3.40 eV: 6.30

Highest prominent peak of the loss function below 20 eV
16.9 eV: 1.84

Colour of reflected daylight (CIELAB)
L* 57, a* 2, b* -1

Values (of the mean spectrum of three close k-meshes; ± is their scatter, and at least the last digit; the count along a₃ wasn't varied)
Plasma energy of the free electrons, as a root mean square (eV): 2.01
Least principal plasma energy (eV): 0.01
Greatest principal plasma energy (eV): 3.35
Plasma edge along x, where ε₁ first rises through zero (eV): 0.43 ± 0.04
Plasma edge along y, where ε₁ first rises through zero (eV): 1.62 ± 0.23
Reflectance at 193 nm (%): 19.0 ± 0.4
Reflectance at 450 nm (%): 26.2 ± 1.2
Reflectance at 589 nm (%): 25.7 ± 1.1
Reflectance at 1550 nm (%): 39.3 ± 2.2

Wall time and hardware
Rough PBE steps, only to start the orbitals (for the spectrum), in VASP at 600 eV, 56 atoms of S19 (P1), 32 k-points, 158 bands: 705 s on 16 CPU cores (AMD EPYC)
r²SCAN+rVV10, self-consistent (for the spectrum), in VASP at 600 eV, 56 atoms of S19 (P1), 32 k-points, 158 bands: 1511 s on 16 CPU cores (AMD EPYC)
r²SCAN+rVV10, dielectric function at the held density (for the spectrum), in VASP at 600 eV, 56 atoms of S19 (P1), 26 k-points, 304 bands: 973 s on 16 CPU cores (AMD EPYC)
r²SCAN+rVV10, dielectric function at the held density (for the spectrum), in VASP at 600 eV, 56 atoms of S19 (P1), 32 k-points, 304 bands: 1082 s on 16 CPU cores (AMD EPYC)
r²SCAN+rVV10, dielectric function at the held density (for the spectrum), in VASP at 600 eV, 56 atoms of S19 (P1), 40 k-points, 304 bands: 1367 s on 16 CPU cores (AMD EPYC)

Further known sources of error: the limited number of empty bands.
